# The study of self-trapping for F1-1: Si3SnGeO9

Its other runs
| Program | Run | Functional | Cutoff or basis | Atoms | k-mesh | Energy (eV) | Levels round the gap (eV) |
| --- | --- | --- | --- | --- | --- | --- | --- |
| VASP | supercell | pbesol | 300 eV | 112 | one point | −842.95170 | 2.314 2.322 5.045 5.466 |
| VASP | supercell | r2scan+rvv10 | 420 eV | 112 | one point | −1209.26748 | 2.184 2.186 5.587 5.947 |
| VASP | supercell distorted for a carrier | pbesol | 300 eV | 112 | one point | −842.31637 | 2.602 3.367 4.941 5.483 |
| VASP | supercell distorted for a carrier | pbesol | 300 eV | 112 | one point | −842.32527 | 2.594 3.417 4.974 5.501 |
| VASP | supercell distorted for a carrier | pbesol | 300 eV | 112 | one point | −842.26316 | 2.640 3.471 4.953 5.512 |
| VASP | supercell distorted for a carrier | pbesol | 300 eV | 112 | one point | −842.28986 | 2.623 3.443 4.976 5.525 |
| VASP | supercell distorted for a carrier | pbesol | 300 eV | 112 | one point | −842.31694 | 2.579 3.423 4.989 5.513 |
| VASP | supercell distorted for a carrier | pbesol | 300 eV | 112 | one point | −842.21003 | 2.624 3.531 4.971 5.523 |
| VASP | supercell distorted for a carrier | pbesol | 300 eV | 112 | one point | −842.25382 | 2.651 3.483 4.981 5.541 |
| VASP | supercell distorted for a carrier | r2scan+rvv10 | 420 eV | 112 | one point | −1208.54485 | 2.508 3.409 5.464 6.011 |
| VASP | supercell distorted for a carrier | r2scan+rvv10 | 420 eV | 112 | one point | −1208.55529 | 2.516 3.352 5.450 6.006 |
| VASP | supercell | pbesol | 300 eV | 112 | one point | −842.95044 | 2.314 2.335 5.046 5.468 |
| VASP | supercell | pbesol | 300 eV | 112 | one point | −842.95047 | 2.321 2.339 5.045 5.468 |
| VASP | supercell distorted for a carrier | pbesol | 300 eV | 112 | one point | −842.47022 | 2.863 3.162 4.968 5.529 |
| VASP | supercell distorted for a carrier | pbesol | 300 eV | 112 | one point | −842.57971 | 2.750 3.063 4.983 5.511 |
| VASP | supercell distorted for a carrier | r2scan+rvv10 | 420 eV | 112 | one point | −1208.77955 | 2.752 3.058 5.437 5.997 |
